# The study of a defect for S4: Na8Li7Ga7Cu8Br30

Its self-consistent runs, the preliminary ones and those for corrections included. Energies and band edges depend on the program, functional, cutoff and k-points. A gap that is reported also takes in k-points off these meshes. Identical rows are listed once. VASP's pressures are less well converged than its energies
| Program | Functional | Cutoff (eV) | Cell | Å³/atom | k-points | Energy (eV) | Band edges on its mesh (eV) | Pressure (GPa) | Largest force (eV/Å) |
| --- | --- | --- | --- | --- | --- | --- | --- | --- | --- |
| Our DFT code | r2scan+rvv10 | 500 | Na8Li7Cu8Ga7Br30 | 24.201 | 6 | −176714.69736 | 4.6101 6.2404 | −0.021 | 0.0526 |
| Our DFT code | r2scan+rvv10 | 500 | Na8Li7Cu8Ga7Br30 | 24.251 | 6 | −176714.76798 | 4.4905 6.1957 | −0.000 | 0.0028 |
| Our DFT code | r2scan+rvv10 | 500 | Na8Li7Cu8Ga7Br30 | 24.251 | 19 | −176714.76875 | 4.4928 6.1956 | −0.000 | 0.0030 |
| Our DFT code | r2scan (the frozen core as stored) | 500 | Na8Li7Cu8Ga7Br30 | 24.251 | 6 | −176777.43559 | 4.5087 6.2210 | 0.730 | 0.0219 |
| Our DFT code | r2scan (the frozen core as stored) | 500 | Na8Li7Cu8Ga7Br30 | 24.251 | 19 | −176777.43633 | 4.5108 6.2209 | 0.729 | 0.0219 |
| Our DFT code | r2scan (the frozen core as stored) | 500 | Na8Li7Cu8Ga7Br30 | 24.251 | 19 | −176777.43633 | 4.5108 6.2209 |  |  |
| Our DFT code | hse06 (the frozen core as stored) | 500 | Na8Li7Cu8Ga7Br30 | 24.251 | 3 | −176417.13678 | 3.7393 6.4124 |  |  |
| Our DFT code | r2scan (the frozen core as stored) | 500 | Na8Li7Cu8Ga7Br30 | 24.251 | 10 | −176777.43634 | 4.5107 6.2209 | 0.729 | 0.0219 |
| VASP | r2scan | 420 | Na8Li7Cu8Ga7Br30 | 24.251 | 10 | −674.71294 |  | 0.547 | 0.0327 |
| VASP | r2scan+rvv10 | 420 | Na8Li7Cu8Ga7Br30 | 24.251 | 10 | −660.57159 |  | −0.126 | 0.0299 |
| Our DFT code | r2scan | 500 | Na8Li7Cu8Ga7Br30 | 24.251 | 6 | −176777.41886 | 4.5120 6.2276 | 0.746 | 0.0199 |
| Our DFT code | r2scan | 500 | Na8Li7Cu8Ga7Br30 | 24.251 | 19 | −176777.41960 | 4.5141 6.2276 | 0.746 | 0.0199 |
| Our DFT code | r2scan | 500 | Na8Li7Cu8Ga7Br30 | 24.251 | 6 | −176777.41886 | 4.5120 6.2276 |  |  |
| Our DFT code | r2scan | 500 | Na8Li7Cu8Ga7Br30 | 24.251 | 7 | −176777.41936 | 4.5172 6.2276 |  |  |
| VASP | r2scan+rvv10 | 420 | Cu1 | 11.438 | 145 | −10.53634 |  | −1.909 | 0.0000 |
| VASP | r2scan+rvv10 | 420 | Ga4 | 19.199 | 120 | −44.13545 |  | −1.199 | 0.0065 |
| VASP | r2scan+rvv10 | 420 | Li1 | 21.007 | 104 | −2.31585 |  | 0.018 | 0.0000 |
| VASP | r2scan+rvv10 | 420 | Na1 | 37.656 | 56 | −3.27982 |  | −0.263 | 0.0000 |
| VASP | r2scan+rvv10 (spin) | 420 | O2 | 764.940 | 1 | −11.34130 |  | −0.025 | 1.5171 |
| Our DFT code | r2scan+rvv10 (spin) | 500 | Li1Br1 | 20.878 | 16 | −2999.99306 | 1.6390 7.3741 | −1.011 | 0.0000 |
| Our DFT code | r2scan+rvv10 | 500 | Li1Br1 | 20.168 | 10 | −2999.99666 | 1.9480 7.8543 | −0.043 | 0.0000 |
| Our DFT code | r2scan+rvv10 | 500 | Li1Br1 | 20.168 | 45 | −2999.99823 | 1.9494 7.8536 | −0.070 | 0.0000 |
| Our DFT code | r2scan+rvv10 (spin) | 500 | Na1Br1 | 26.321 | 16 | −4283.26289 | 1.1118 6.0143 | −0.594 | 0.0000 |
| Our DFT code | r2scan+rvv10 | 500 | Na1Br1 | 25.650 | 10 | −4283.26512 | 1.3188 6.3094 | −0.000 | 0.0000 |
| Our DFT code | r2scan+rvv10 | 500 | Na1Br1 | 25.650 | 35 | −4283.26551 | 1.3183 6.3091 | −0.006 | 0.0000 |
| Our DFT code | r2scan+rvv10 (spin) | 500 | Ga1Cu5 | 11.941 | 20 | −36940.55468 |  | −2.719 | 0.0309 |
| Our DFT code | r2scan+rvv10 | 500 | Ga1Cu5 | 11.724 | 28 | −36940.60548 |  | 0.003 | 0.0028 |
| Our DFT code | r2scan+rvv10 (spin) | 420 | Ga1Cu5 | 11.724 | 50 | −36940.58644 |  | 0.261 | 0.0134 |
| Our DFT code | r2scan+rvv10 | 420 | Ga1Cu5 | 11.724 | 50 | −36940.58644 |  | 0.261 | 0.0133 |
| Our DFT code | r2scan+rvv10 | 500 | Ga1Cu5 | 11.724 | 112 | −36940.60634 |  | 0.081 | 0.0027 |
| Our DFT code | r2scan+rvv10 (spin) | 420 | Ga1Cu5 | 11.724 | 50 | −36940.33528 |  | 0.700 | 0.0233 |
| Our DFT code | r2scan+rvv10 (spin) | 500 | Ga2Cu6 | 12.082 | 20 | −47360.29014 |  | −1.371 | 0.0727 |
| Our DFT code | r2scan+rvv10 | 500 | Ga2Cu6 | 12.008 | 24 | −47360.32635 |  | −0.187 | 0.0122 |
| Our DFT code | r2scan+rvv10 (spin) | 420 | Ga2Cu6 | 12.008 | 40 | −47360.31915 |  | −0.214 | 0.0259 |
| Our DFT code | r2scan+rvv10 | 420 | Ga2Cu6 | 12.008 | 40 | −47360.31915 |  | −0.212 | 0.0262 |
| Our DFT code | r2scan+rvv10 | 500 | Ga2Cu6 | 12.008 | 98 | −47360.33947 |  | −0.276 | 0.0206 |
| Our DFT code | r2scan+rvv10 (spin) | 420 | Ga2Cu6 | 12.008 | 40 | −47360.13388 |  | 0.013 | 0.0064 |
| Our DFT code | r2scan+rvv10 (spin) | 500 | Na4Ga4Br16 | 32.964 | 8 | −65802.68866 | 0.3851 4.5002 | −0.496 | 0.1124 |
| Our DFT code | r2scan+rvv10 | 500 | Na4Ga4Br16 | 30.895 | 5 | −65802.80217 | 0.9909 5.0218 | −0.014 | 0.0123 |
| Our DFT code | r2scan+rvv10 | 500 | Na4Ga4Br16 | 30.895 | 18 | −65802.80362 | 0.9907 5.0217 | −0.014 | 0.0123 |
| Our DFT code | r2scan+rvv10 (spin) | 500 | Ga4Cu16 | 12.005 | 16 | −121241.50386 |  | −2.333 | 0.0412 |
| Our DFT code | r2scan+rvv10 | 500 | Ga4Cu16 | 11.832 | 22 | −121241.58105 |  | −0.031 | 0.0035 |
| Our DFT code | r2scan+rvv10 (spin) | 420 | Ga4Cu16 | 11.832 | 40 | −121241.45760 |  | 0.030 | 0.0709 |
| Our DFT code | r2scan+rvv10 | 420 | Ga4Cu16 | 11.832 | 40 | −121241.45760 |  | 0.030 | 0.0709 |
| Our DFT code | r2scan+rvv10 | 500 | Ga4Cu16 | 11.832 | 80 | −121241.54917 |  | 0.011 | 0.0472 |

Its other runs
| Program | Run | Functional | Cutoff or basis | Atoms | k-mesh | Charge | Energy (eV) | Levels round the gap (eV) |
| --- | --- | --- | --- | --- | --- | --- | --- | --- |
| VASP | supercell | pbesol | 300 eV | 60 | one point |  | −195.05285 | 1.509 1.646 3.299 3.464 |
| VASP | supercell | pbesol | 300 eV | 60 | one point | -1 | −197.14341 | 1.431 1.514 3.166 3.283 |
| VASP | supercell | pbesol | 300 eV | 60 | one point | -1 | −195.91122 | 1.384 1.530 3.212 3.334 |
| VASP | supercell | pbesol | 300 eV | 60 | one point | -1 | −196.65551 | 1.542 1.759 3.053 3.229 |
| VASP | supercell | pbesol | 300 eV | 60 | one point | +1 | −200.26947 | 1.377 1.546 1.887 3.340 |
| VASP | supercell | pbesol | 300 eV | 60 | one point | +1 | −201.12305 | 1.454 1.539 3.228 3.407 |
| VASP | supercell | pbesol | 300 eV | 60 | one point | +1 | −198.46771 | 1.462 1.604 2.597 3.154 |
| VASP | supercell | pbesol | 300 eV | 60 | one point | -1 | −196.01790 | 1.552 1.971 3.452 3.481 |
| VASP | supercell | pbesol | 300 eV | 60 | one point | +1 | −199.98547 | 1.256 1.353 1.499 3.267 |
| VASP | supercell | pbesol | 300 eV | 60 | one point |  | −198.57176 | 1.248 1.310 3.186 3.309; 1.269 1.302 1.398 3.201 |
| VASP | supercell | pbesol | 300 eV | 60 | one point |  | −198.20587 | 1.543 2.491 3.410 3.525; 1.454 1.580 2.706 3.455 |
| VASP | supercell | pbesol | 300 eV | 60 | one point |  | −198.57366 | 1.260 1.323 3.195 3.321; 1.277 1.313 1.409 3.211 |
| VASP | supercell | r2scan+rvv10 | 420 eV | 60 | one point |  | −660.60627 | 1.665 1.828 3.668 3.830 |
| VASP | supercell | r2scan+rvv10 | 420 eV | 60 | one point | -1 | −651.97831 | 1.567 1.690 3.531 3.649 |
| VASP | supercell | r2scan+rvv10 | 420 eV | 60 | one point | +1 | −656.03053 | 1.601 1.679 3.595 3.757 |
